# Searches of neighbouring compositions: La2GaCu10Si5Sb6

DFT here is VASP in r²SCAN+rVV10. “The potential” is a learned interatomic potential.

LaGaCu5Si3Sb2, as DFT relaxed it:
Pm; a 4.436, b 4.095, c 11.693, α 90.0, β 100.0, γ 90.0
La 1a 0.447 0.000 0.028
Ga 1a 0.574 0.000 0.603
Si 1b 0.224 0.500 0.603
Si 1a 0.489 0.000 0.363
Si 1b 0.230 0.500 0.810
Cu 1b 0.592 0.500 0.269
Cu 1b 0.166 0.500 0.379
Cu 1a 0.937 0.000 0.272
Cu 1b 0.701 0.500 0.493
Cu 1a 0.026 0.000 0.494
Sb 1a 0.848 0.000 0.820
Sb 1b 0.998 0.500 0.130
La has 15 neighbours at 3.22–4.44 Å; Ga has 8 neighbours at 2.53–2.76 Å; Cu has 10 to 12 neighbours at 2.41–3.45 Å; Si has 5 to 11 neighbours at 2.41–3.28 Å; Sb has 5 or 9 neighbours at 2.62–3.27 Å.

The relaxation of LaGaCu5Si3Sb2 on the coarser k-mesh, printed by the script:
step   energy/eV  volume/Å³  force/(eV/Å)  pressure/GPa  cycles
   1  -172.44683    208.911         0.253        -0.307      34
   2  -172.47642    209.198        0.0247          0.01      18
   3  -172.47741    209.168        0.0124         0.037      19

VASP's OSZICAR for LaGaCu5Si3Sb2, on the final 8×8×3 k-mesh:
       N       E                     dE             d eps       ncg     rms          rms(c)
DAV:   1    -0.172702036267E+03   -0.17270E+03   -0.36873E+00 18592   0.279E+01    0.306E+00
DAV:   2    -0.172481291024E+03    0.22075E+00   -0.24619E+00 17672   0.249E+01    0.448E+00
DAV:   3    -0.172418067686E+03    0.63223E-01   -0.53319E-01 17896   0.117E+01    0.194E+00
DAV:   4    -0.172435171975E+03   -0.17104E-01   -0.24549E-01 19060   0.464E+00    0.177E+00
DAV:   5    -0.172439226045E+03   -0.40541E-02   -0.83659E-02 18424   0.397E+00    0.166E+00
DAV:   6    -0.172443037759E+03   -0.38117E-02   -0.37894E-02 20186   0.161E+00    0.174E+00
DAV:   7    -0.172447124244E+03   -0.40865E-02   -0.19595E-02 19744   0.143E+00    0.251E+00
DAV:   8    -0.172446121934E+03    0.10023E-02   -0.32428E-02 19238   0.238E+00    0.684E-01
DAV:   9    -0.172445887411E+03    0.23452E-03   -0.17980E-02 18520   0.196E+00    0.640E-01
DAV:  10    -0.172446795995E+03   -0.90858E-03   -0.92154E-03 19206   0.545E-01    0.104E+00
DAV:  11    -0.172447264894E+03   -0.46890E-03   -0.42131E-03 17048   0.580E-01    0.132E+00
DAV:  12    -0.172447476040E+03   -0.21115E-03   -0.29194E-03 18536   0.450E-01    0.158E+00
DAV:  13    -0.172447620597E+03   -0.14456E-03   -0.17544E-03 17824   0.342E-01    0.174E+00
DAV:  14    -0.172447766736E+03   -0.14614E-03   -0.15246E-03 19148   0.471E-01    0.190E+00
DAV:  15    -0.172447949838E+03   -0.18310E-03   -0.99789E-04 18032   0.271E-01    0.193E+00
DAV:  16    -0.172448018673E+03   -0.68835E-04   -0.61916E-04 17970   0.182E-01    0.198E+00
DAV:  17    -0.172448027855E+03   -0.91823E-05   -0.50704E-04 17144   0.208E-01    0.187E+00
DAV:  18    -0.172448052738E+03   -0.24883E-04   -0.44424E-04 17132   0.142E-01    0.183E+00
DAV:  19    -0.172448078406E+03   -0.25668E-04   -0.33651E-04 17248   0.125E-01    0.173E+00
DAV:  20    -0.172448091655E+03   -0.13249E-04   -0.29660E-04 17148   0.130E-01    0.158E+00
DAV:  21    -0.172447859637E+03    0.23202E-03   -0.24504E-04 18200   0.147E-01    0.906E-01
DAV:  22    -0.172447767597E+03    0.92041E-04   -0.18537E-04 17130   0.158E-01    0.849E-01
DAV:  23    -0.172447598972E+03    0.16862E-03   -0.10631E-04 16728   0.101E-01    0.493E-01
DAV:  24    -0.172447458644E+03    0.14033E-03   -0.90634E-05 16964   0.109E-01    0.188E-01
DAV:  25    -0.172447432944E+03    0.25700E-04   -0.85162E-05 17384   0.849E-02    0.129E-01
DAV:  26    -0.172447428884E+03    0.40600E-05   -0.30333E-05 14778   0.593E-02    0.103E-01
DAV:  27    -0.172447428021E+03    0.86326E-06   -0.68325E-06 10216   0.354E-02
   1 F= -.17244743E+03 E0= -.17244230E+03  d E =-.102563E-01

LaCu9Si4, as DFT relaxed it:
I4/mcm; a 8.041, b 8.041, c 11.488, α 90.0, β 90.0, γ 90.0
La 4a 0.500 0.500 0.250
Cu 16k 0.203 0.936 0.500
Cu 16l 0.877 0.623 0.318
Cu 4d 0.500 0.000 0.500
Si 16l 0.325 0.175 0.383
La has 24 neighbours at 3.28–3.34 Å; Cu has 12 neighbours at 2.39–3.34 Å; Si has 11 neighbours at 2.39–3.34 Å.

The relaxation of LaCu9Si4 on the coarser k-mesh, printed by the script:
step   energy/eV  volume/Å³  force/(eV/Å)  pressure/GPa  cycles
   1  -326.80973    375.096        0.0611         -1.57      14
   2  -326.83607    371.009        0.0055         0.166      16
   3  -326.83573    371.396        0.0005        -0.175      27

VASP's OSZICAR for LaCu9Si4, on the final 5×5×6 k-mesh:
       N       E                     dE             d eps       ncg     rms          rms(c)
DAV:   1    -0.328384867847E+03   -0.32838E+03   -0.14133E+01 28664   0.310E+01    0.154E+01
DAV:   2    -0.327231417967E+03    0.11534E+01   -0.15598E+01 23944   0.472E+01    0.100E+01
DAV:   3    -0.326863060311E+03    0.36836E+00   -0.42084E+00 24408   0.315E+01    0.408E+00
DAV:   4    -0.326831513047E+03    0.31547E-01   -0.61097E-01 25192   0.106E+01    0.249E+00
DAV:   5    -0.326855642189E+03   -0.24129E-01   -0.27376E-01 27464   0.436E+00    0.218E+00
DAV:   6    -0.326849500488E+03    0.61417E-02   -0.14099E-01 22256   0.565E+00    0.103E+00
DAV:   7    -0.326851958632E+03   -0.24581E-02   -0.39930E-02 29856   0.165E+00    0.700E-01
DAV:   8    -0.326852070337E+03   -0.11170E-03   -0.14096E-02 24752   0.163E+00    0.352E-01
DAV:   9    -0.326851947244E+03    0.12309E-03   -0.52378E-03 26264   0.792E-01    0.207E-01
DAV:  10    -0.326851993085E+03   -0.45841E-04   -0.11815E-03 28568   0.301E-01    0.115E-01
DAV:  11    -0.326852001151E+03   -0.80665E-05   -0.25179E-04 28112   0.160E-01    0.663E-02
DAV:  12    -0.326852005073E+03   -0.39213E-05   -0.92172E-05 23400   0.105E-01    0.197E-02
DAV:  13    -0.326852004808E+03    0.26512E-06   -0.16954E-05 12904   0.635E-02
   1 F= -.32685200E+03 E0= -.32683644E+03  d E =-.311228E-01

LaCu2Si2, as DFT relaxed it:
I4/mmm; a 4.137, b 4.137, c 9.857, α 90.0, β 90.0, γ 90.0
La 2a 0.000 0.000 0.000
Si 4e 0.000 0.000 0.623
Cu 4d 0.000 0.500 0.750
La has 20 neighbours at 3.17–4.14 Å; Cu has 12 neighbours at 2.42–3.22 Å; Si has 10 neighbours at 2.42–3.71 Å.

The relaxation of LaCu2Si2 on the coarser k-mesh, printed by the script:
step  energy/eV  volume/Å³  force/(eV/Å)  pressure/GPa  cycles
   1  -70.86299     84.476         0.138        -0.231      14
   2  -70.86433     84.304        0.0157         0.058      15
   3  -70.85971     84.304        0.0009         0.182      12
   4  -70.85994     84.448        0.0001        -0.268      13
   5  -70.85996     84.322         0.001          0.12      20
   6  -70.85998      84.36             0          0.08      15

VASP's OSZICAR for LaCu2Si2, on the final 9×9×7 k-mesh:
       N       E                     dE             d eps       ncg     rms          rms(c)
DAV:   1    -0.726371735632E+02   -0.72637E+02   -0.10746E+01 21296   0.570E+01    0.168E+01
DAV:   2    -0.720232019079E+02    0.61397E+00   -0.20855E+01 19380   0.707E+01    0.128E+01
DAV:   3    -0.708848448370E+02    0.11384E+01   -0.62502E+00 19110   0.439E+01    0.219E+00
DAV:   4    -0.708697777361E+02    0.15067E-01   -0.44610E-01 19750   0.761E+00    0.229E+00
DAV:   5    -0.708682118746E+02    0.15659E-02   -0.24074E-02 20712   0.109E+00    0.185E+00
DAV:   6    -0.708633961808E+02    0.48157E-02   -0.30187E-02 21678   0.281E+00    0.357E-01
DAV:   7    -0.708631133672E+02    0.28281E-03   -0.45666E-03 15790   0.671E-01    0.674E-01
DAV:   8    -0.708630128692E+02    0.10050E-03   -0.58937E-04 20500   0.287E-01    0.634E-01
DAV:   9    -0.708628806790E+02    0.13219E-03   -0.15166E-04 21382   0.194E-01    0.449E-01
DAV:  10    -0.708627849468E+02    0.95732E-04   -0.44134E-04 21406   0.331E-01    0.179E-01
DAV:  11    -0.708627927308E+02   -0.77840E-05   -0.63115E-05 17694   0.599E-02    0.143E-01
DAV:  12    -0.708627929705E+02   -0.23977E-06   -0.76768E-06 12244   0.308E-02
   1 F= -.70862793E+02 E0= -.70859988E+02  d E =-.561054E-02

The lowest states of the two searches for LaGaCu5Si2Sb3, in the potential:
group  atoms  Å³/atom  meV/atom
Cm        24    18.58       0.0
Cm        12    18.70       0.3
Cc        24    18.69       0.3
Cm        24    18.62       1.9
Cm        24    18.63       2.4
P1        24    18.63       3.0
P1        48    18.51       3.8
Cm        24    18.57       4.2
P1        24    18.68       8.0
P1        24    18.54       9.2
Cc        48    18.56      10.2
Cm        12    18.59      10.4

The lowest of them:
Cm; a 23.566, b 8.590, c 4.485, α 90.0, β 100.8, γ 90.0
La 2a 0.919 0.000 0.920
La 2a 0.916 0.500 0.921
Ga 2a 0.628 0.500 0.617
Ga 2a 0.631 0.000 0.671
Si 4b 0.979 0.254 0.387
Si 2a 0.520 0.500 0.575
Si 2a 0.559 0.000 0.132
Cu 2a 0.806 0.000 0.170
Cu 2a 0.709 0.500 0.047
Cu 4b 0.693 0.750 0.720
Cu 4b 0.520 0.752 0.916
Cu 4b 0.805 0.750 0.850
Cu 2a 0.565 0.500 0.105
Cu 2a 0.520 0.000 0.588
Sb 4b 0.635 0.748 0.159
Sb 4b 0.865 0.253 0.385
Sb 2a 0.762 0.500 0.590
Sb 2a 0.751 0.000 0.608
La has 18 neighbours at 3.08–4.48 Å; Ga has 7 or 8 neighbours at 2.44–3.07 Å; Cu has 7 to 9 neighbours at 2.39–3.50 Å; Si has 8 or 9 neighbours at 2.39–3.72 Å; Sb has 7 or 8 neighbours at 2.52–3.65 Å.

The lowest states of the two searches for LaGaCu4Si2Sb2, in the potential:
group  atoms  Å³/atom  meV/atom
C2/m      20    18.25       0.0
C2/m      20    18.25       0.0
C2/m      20    18.23       0.3
C2/m      20    18.23       0.3
Cm        20    18.21       4.0
Cm        30    18.34      10.5
Cm        20    18.28      12.1
Cm        20    18.18      14.2
Cm        20    18.18      14.2
Cm        20    18.18      14.3
P1        60    18.38      14.9
Cm        20    18.24      15.2

The lowest of them:
C2/m; a 22.176, b 4.095, c 8.167, α 90.0, β 100.1, γ 90.0
La 2d 0.000 0.500 0.500
La 2b 0.000 0.500 0.000
Ga 4i 0.310 0.500 0.165
Si 4i 0.057 0.000 0.276
Si 4i 0.447 0.500 0.227
Cu 4i 0.388 0.000 0.682
Cu 4i 0.115 0.000 0.555
Cu 4i 0.115 0.500 0.802
Cu 4i 0.114 0.000 0.049
Sb 4i 0.302 0.000 0.425
Sb 4i 0.313 0.000 0.888
La has 20 neighbours at 3.11–4.09 Å; Ga has 9 neighbours at 2.58–3.06 Å; Cu has 8 to 12 neighbours at 2.38–3.26 Å; Si has 9 neighbours at 2.38–3.15 Å; Sb has 4 or 5 neighbours at 2.57–2.83 Å.

The lowest states of the two searches for LaGaCu4Si2Sb3, in the potential:
group  atoms  Å³/atom  meV/atom
P1        22    19.22       0.0
P1        22    19.18       1.9
P1        11    18.94       2.0
P1        11    19.07       2.4
P1        22    19.16       3.2
P1        22    19.14       4.2
P1        44    19.49       6.5
P1        44    19.36       7.5
Cm        22    19.26      19.2
P1        22    18.96      20.1
Cm        22    19.72      21.0
P1        22    19.11      21.4

The lowest of them:
P1; a 6.063, b 6.079, c 11.689, α 97.0, β 98.2, γ 91.0
La 0.065 0.523 0.460
La 0.584 0.024 0.474
Ga 0.324 0.923 0.885
Ga 0.855 0.440 0.896
Si 0.017 0.017 0.353
Si 0.277 0.602 0.737
Si 0.684 0.109 0.754
Si 0.512 0.518 0.350
Cu 0.782 0.701 0.256
Cu 0.292 0.193 0.258
Cu 0.729 0.246 0.259
Cu 0.239 0.753 0.256
Cu 0.945 0.982 0.137
Cu 0.925 0.787 0.687
Cu 0.447 0.473 0.127
Cu 0.940 0.368 0.692
Sb 0.134 0.053 0.583
Sb 0.582 0.547 0.589
Sb 0.996 0.418 0.123
Sb 0.403 0.356 0.901
Sb 0.887 0.880 0.915
Sb 0.492 0.916 0.116
La has 17 or 19 neighbours at 3.05–4.41 Å; Ga has 4 or 5 neighbours at 2.43–2.79 Å; Cu has 8 or 10 neighbours at 2.38–3.54 Å; Si has 6 or 10 neighbours at 2.38–3.52 Å; Sb has 5 to 8 neighbours at 2.56–3.87 Å.

The lowest states of the two searches for LaGaCu4Si3Sb3, in the potential:
group  atoms  Å³/atom  meV/atom
Pm        24    19.07       0.0
Pm        24    19.02       1.0
P1        24    19.09       2.4
Pm        12    19.15       3.6
P1        24    19.07       4.8
Pm        12    19.07       5.1
P1        24    19.57       9.8
P1        24    19.55      11.5
P1        24    19.35      14.2
Cm        24    19.48      16.9
Pm        12    19.45      17.2
P1        24    19.43      19.2

The lowest of them:
Pm; a 4.346, b 8.366, c 12.585, α 90.0, β 90.8, γ 90.0
La 2c 0.507 0.762 0.072
Ga 1b 0.973 0.500 0.742
Ga 1a 0.553 0.000 0.453
Si 1b 0.121 0.500 0.556
Si 2c 0.883 0.747 0.473
Si 1a 0.431 0.000 0.264
Si 1a 0.987 0.000 0.973
Si 1a 0.087 0.000 0.579
Cu 1b 0.470 0.500 0.865
Cu 1b 0.611 0.500 0.474
Cu 2c 0.381 0.754 0.548
Cu 2c 0.055 0.750 0.871
Cu 1a 0.958 0.000 0.762
Cu 1a 0.470 0.000 0.879
Sb 2c 0.008 0.767 0.271
Sb 1b 0.440 0.500 0.275
Sb 2c 0.540 0.762 0.745
Sb 1b 0.991 0.500 0.998
La has 16 neighbours at 3.14–4.39 Å; Ga has 6 or 8 neighbours at 2.44–3.21 Å; Cu has 7 to 10 neighbours at 2.35–3.50 Å; Si has 4 to 9 neighbours at 2.35–3.25 Å; Sb has 5 to 8 neighbours at 2.57–3.38 Å.

The lowest states of the two searches for LaGaCu5Si2Sb2, in the potential:
group  atoms  Å³/atom  meV/atom
P1        22    17.42       0.0
P1        44    17.47       2.7
P1        22    17.43       5.1
Cm        22    17.45       5.9
P1        22    17.42       8.9
P1        22    17.54       9.5
P1        22    17.47      36.7
P1        22    17.34      39.9
P1        22    17.38      40.0
P1        22    17.37      40.1
P1        22    17.72      40.6
P1        22    17.45      43.7

The lowest of them:
P1; a 4.215, b 4.439, c 20.488, α 88.6, β 90.0, γ 89.8
La 0.436 0.238 0.873
La 0.935 0.703 0.122
Ga 0.917 0.202 0.496
Ga 0.436 0.542 0.385
Si 0.435 0.801 0.503
Si 0.928 0.332 0.625
Si 0.935 0.791 0.311
Si 0.453 0.695 0.623
Cu 0.936 0.243 0.375
Cu 0.936 0.274 0.746
Cu 0.935 0.305 0.253
Cu 0.434 0.642 0.252
Cu 0.437 0.653 0.745
Cu 0.436 0.158 0.683
Cu 0.947 0.817 0.676
Cu 0.413 0.265 0.559
Cu 0.435 0.085 0.317
Cu 0.938 0.719 0.441
Sb 0.936 0.754 0.818
Sb 0.435 0.187 0.176
Sb 0.436 0.721 0.996
Sb 0.935 0.221 0.998
La has 15 or 16 neighbours at 3.17–4.44 Å; Ga has 5 or 8 neighbours at 2.45–2.76 Å; Cu has 8 to 11 neighbours at 2.35–3.74 Å; Si has 7 to 9 neighbours at 2.35–2.74 Å; Sb has 8 or 9 neighbours at 2.57–3.37 Å.

The lowest states of the two searches for LaGaCu5Si3Sb2, in the potential:
group  atoms  Å³/atom  meV/atom
Pm        12    17.41       0.0
P1        24    17.36      13.4
P1        24    17.41      14.9
Cm        24    17.37      16.1
Cm        24    17.40      16.5
Cm        24    17.39      18.3
P1        24    17.42      18.4
Pm        24    17.41      19.7
Pm        24    17.42      20.2
Pm        24    17.43      22.9
P1        24    17.48      24.6
Pm        24    17.42      25.1

The lowest of them:
Pm; a 4.466, b 4.097, c 11.605, α 90.0, β 100.3, γ 90.0
La 1a 0.550 0.000 0.972
Ga 1a 0.424 0.000 0.395
Si 1b 0.779 0.500 0.395
Si 1a 0.512 0.000 0.638
Si 1b 0.770 0.500 0.187
Cu 1b 0.414 0.500 0.737
Cu 1b 0.835 0.500 0.622
Cu 1a 0.062 0.000 0.732
Cu 1b 0.299 0.500 0.507
Cu 1a 0.973 0.000 0.504
Sb 1a 0.151 0.000 0.177
Sb 1b 0.999 0.500 0.872
La has 15 neighbours at 3.21–4.47 Å; Ga has 8 neighbours at 2.54–2.78 Å; Cu has 10 to 12 neighbours at 2.42–3.38 Å; Si has 5 to 11 neighbours at 2.41–3.24 Å; Sb has 5 or 9 neighbours at 2.61–3.26 Å.
